# More states and competing phases in DFT: Be3V3Cu2IO12

DFT here is VASP in r²SCAN+rVV10.

BeV2O6, as DFT relaxed it:
C2/c; a 9.893, b 10.722, c 5.333, α 90.0, β 117.7, γ 90.0
Be 4e 0.500 0.289 0.750
V 8f 0.289 0.086 0.287
O 8f 0.328 0.048 0.001
O 8f 0.398 0.798 0.978
O 8f 0.608 0.624 0.171
Be has 4 O at 1.62 Å; V has 4 O at 1.65–1.78 Å.

The relaxation of BeV2O6 on the coarser k-mesh, printed by the script:
step   energy/eV  volume/Å³  force/(eV/Å)  pressure/GPa  cycles
   1  -187.52731    297.114        0.4932        -2.587      14
   2  -187.57794     291.21        0.4991         -2.18      13
   3  -187.65544    281.771        0.3762        -1.591      12
   4  -187.70914    272.534        0.3621         -1.73      12
   5  -187.75497    263.721        0.1971        -1.012      11
   6  -187.77494    253.946         0.111        -0.487      11
   7  -187.77657    253.091        0.1226         0.784      10
   8  -187.78162    253.118         0.044           0.1      11
   9  -187.78315    252.756        0.0262        -0.042      11
  10  -187.78424    253.126        0.0153        -0.126      10
  11  -187.78494    252.265        0.0331        -0.149      11
  12  -187.78537    252.783        0.0192        -0.116      10
  13  -187.78588    251.741        0.0283         -0.06      11
  14  -187.78671    252.103        0.0361        -0.085      10
  15  -187.78833    252.472        0.0672        -0.162      11
  16  -187.79044    252.706        0.0591        -0.137      11
  17  -187.79252    252.535        0.0547        -0.131      11
  18   -187.8002     252.42         0.092        -0.267      12
  19  -187.80062    251.444        0.1562        -0.255      12
  20  -187.80276     251.46        0.1203         0.205      11
  21  -187.79863    249.424        0.2527        -0.347      12
  22  -187.80568    250.914        0.0333        -0.004      12
  23  -187.80646    250.376        0.0188        -0.065      11

VASP's OSZICAR for BeV2O6, on the final 5×4×4 k-mesh:
       N       E                     dE             d eps       ncg     rms          rms(c)
DAV:   1    -0.189969010714E+03   -0.18997E+03   -0.44443E+00  8733   0.553E+01    0.104E+01
DAV:   2    -0.190174389368E+03   -0.20538E+00   -0.59473E+00  8772   0.758E+01    0.136E+01
DAV:   3    -0.187808572658E+03    0.23658E+01   -0.15495E+00  8796   0.519E+01    0.144E+00
DAV:   4    -0.187832730942E+03   -0.24158E-01   -0.35525E-01  8764   0.458E+00    0.134E+00
DAV:   5    -0.187805298501E+03    0.27432E-01   -0.40265E-02  8964   0.546E+00    0.494E-01
DAV:   6    -0.187809601808E+03   -0.43033E-02   -0.16383E-02  9268   0.154E+00    0.610E-01
DAV:   7    -0.187805902303E+03    0.36995E-02   -0.30434E-03  8956   0.164E+00    0.263E-01
DAV:   8    -0.187806038874E+03   -0.13657E-03   -0.72850E-04  8764   0.297E-01    0.211E-01
DAV:   9    -0.187805769953E+03    0.26892E-03   -0.24041E-04  8964   0.305E-01    0.135E-01
DAV:  10    -0.187805682119E+03    0.87834E-04   -0.94884E-05  8028   0.128E-01    0.873E-02
DAV:  11    -0.187805648189E+03    0.33930E-04   -0.22516E-05  4660   0.786E-02    0.630E-02
DAV:  12    -0.187805631968E+03    0.16222E-04   -0.83876E-05  6420   0.632E-02    0.365E-02
DAV:  13    -0.187805622247E+03    0.97205E-05   -0.60644E-06  2996   0.602E-02    0.201E-02
DAV:  14    -0.187805620859E+03    0.13883E-05   -0.62000E-06  3996   0.432E-02
   1 F= -.18780562E+03 E0= -.18780562E+03  d E =-.102208E-13

Be2V2O7, as DFT relaxed it:
P-1; a 5.121, b 5.155, c 9.416, α 102.4, β 90.4, γ 93.0
Be 2i 0.807 0.344 0.185
Be 2i 0.077 0.298 0.438
V 2i 0.549 0.277 0.629
V 2i 0.908 0.091 0.862
O 2i 0.296 0.151 0.510
O 2i 0.009 0.810 0.725
O 2i 0.825 0.379 0.545
O 2i 0.936 0.627 0.148
O 2i 0.611 0.104 0.770
O 2i 0.796 0.105 0.039
O 2i 0.451 0.559 0.727
Be has 4 O at 1.58–1.69 Å; V has 4 or 5 O at 1.64–2.17 Å, not counting any longer bonds.

The relaxation of Be2V2O7 on the coarser k-mesh, printed by the script:
step   energy/eV  volume/Å³  force/(eV/Å)  pressure/GPa  cycles
   1  -219.02137    241.263        0.6901        -3.741      12
   2  -219.00918      246.1        0.6865        -4.984      24
   3  -219.19311    241.962        0.5001        -2.899      12
   4  -219.31576    242.544        0.3138        -2.072      12
   5  -219.40478    242.896        0.2551        -1.303      12
   6  -219.45886    242.825        0.1966        -0.614      12
   7  -219.47601     241.89        0.3323         0.333      12
   8  -219.48619    242.309        0.0976         0.264      11
   9  -219.49027    242.289        0.0716        -0.009      12
  10  -219.49206    242.414        0.0528        -0.053      12
  11  -219.49308    242.445        0.1084        -0.137      11
  12  -219.49335    242.359        0.0704         0.097      11
  13  -219.49384    242.426        0.0169        -0.009      12

VASP's OSZICAR for Be2V2O7, on the final 5×5×3 k-mesh:
       N       E                     dE             d eps       ncg     rms          rms(c)
DAV:   1    -0.222336869907E+03   -0.22234E+03   -0.70374E+00 14152   0.592E+01    0.121E+01
DAV:   2    -0.222625381368E+03   -0.28851E+00   -0.81175E+00 14136   0.799E+01    0.161E+01
DAV:   3    -0.219520155834E+03    0.31052E+01   -0.22389E+00 13464   0.606E+01    0.210E+00
DAV:   4    -0.219516444101E+03    0.37117E-02   -0.42418E-01 14432   0.602E+00    0.134E+00
DAV:   5    -0.219494448265E+03    0.21996E-01   -0.33618E-02 14328   0.384E+00    0.454E-01
DAV:   6    -0.219494260989E+03    0.18728E-03   -0.11255E-02 14888   0.191E+00    0.357E-01
DAV:   7    -0.219493800001E+03    0.46099E-03   -0.18520E-03 14992   0.743E-01    0.226E-01
DAV:   8    -0.219493635662E+03    0.16434E-03   -0.24783E-04 14384   0.273E-01    0.136E-01
DAV:   9    -0.219493522749E+03    0.11291E-03   -0.18734E-04 14136   0.289E-01    0.407E-02
DAV:  10    -0.219493517237E+03    0.55120E-05   -0.30188E-05  9064   0.541E-02
   1 F= -.21949352E+03 E0= -.21949352E+03  d E =-.233854E-12

V4CuO11, as DFT relaxed it:
Cm; a 15.013, b 3.516, c 7.099, α 90.0, β 107.0, γ 90.0
V 2a 0.589 0.500 0.140
V 2a 0.529 0.000 0.456
V 2a 0.752 0.000 0.472
V 2a 0.792 0.500 0.116
Cu 2a 0.917 0.500 0.785
O 2a 0.515 0.000 0.678
O 2a 0.920 0.500 0.305
O 2a 0.556 0.500 0.401
O 2a 0.666 0.500 0.999
O 2a 0.680 0.000 0.605
O 2a 0.606 0.000 0.221
O 2a 0.741 0.500 0.381
O 2a 0.860 0.000 0.631
O 2a 0.791 0.000 0.190
O 2a 0.986 0.000 0.980
O 2a 0.828 0.500 0.922
V has 4 or 5 O at 1.62–2.05 Å, not counting any longer bonds; Cu has 4 O at 1.84–2.11 Å.

The relaxation of V4CuO11 on the coarser k-mesh, printed by the script:
step   energy/eV  volume/Å³  force/(eV/Å)  pressure/GPa  cycles
   1  -173.73157    186.139        0.7282        -3.557      28
   2  -173.76894    182.419        0.7542        -2.904      14
   3  -173.80993     178.97        0.2476        -0.269      14
   4  -173.79222    178.396        0.2532         1.019      13
   5  -173.81692    179.565        0.0688         0.047      15
   6  -173.81741    179.127        0.0178         0.059      13

VASP's OSZICAR for V4CuO11, on the final 7×4×3 k-mesh:
       N       E                     dE             d eps       ncg     rms          rms(c)
DAV:   1     0.337452920954E+04    0.33745E+04   -0.62058E+04 16176   0.213E+03
DAV:   2     0.494198103627E+03   -0.28803E+04   -0.27653E+04 20856   0.119E+03
DAV:   3    -0.155393312729E+03   -0.64959E+03   -0.59640E+03 28556   0.623E+02
DAV:   4    -0.269236907950E+03   -0.11384E+03   -0.10755E+03 28752   0.301E+02
DAV:   5    -0.283061555255E+03   -0.13825E+02   -0.13541E+02 29440   0.975E+01
DAV:   6    -0.284686532305E+03   -0.16250E+01   -0.15965E+01 28728   0.342E+01    0.539E+01
DAV:   7    -0.179946583710E+03    0.10474E+03   -0.54404E+01 26512   0.121E+02    0.316E+01
DAV:   8    -0.180182968644E+03   -0.23638E+00   -0.69703E+01 28208   0.117E+02    0.359E+01
DAV:   9    -0.174227910743E+03    0.59551E+01   -0.14734E+01 28202   0.915E+01    0.255E+01
DAV:  10    -0.173822492536E+03    0.40542E+00   -0.23076E+00 28680   0.138E+01    0.219E+01
DAV:  11    -0.180341462638E+03   -0.65190E+01   -0.54763E+00 26952   0.624E+01    0.314E+01
DAV:  12    -0.174120735886E+03    0.62207E+01   -0.50844E+00 28038   0.736E+01    0.135E+01
DAV:  13    -0.173879746958E+03    0.24099E+00   -0.12152E+00 28048   0.811E+00    0.891E+00
DAV:  14    -0.173958857957E+03   -0.79111E-01   -0.12592E-01 28600   0.678E+00    0.678E+00
DAV:  15    -0.173859629077E+03    0.99229E-01   -0.11171E-01 28112   0.634E+00    0.508E+00
DAV:  16    -0.173836182398E+03    0.23447E-01   -0.34894E-02 28256   0.245E+00    0.332E+00
DAV:  17    -0.173824191410E+03    0.11991E-01   -0.10117E-02 28696   0.147E+00    0.260E+00
DAV:  18    -0.173816251429E+03    0.79400E-02   -0.17735E-02 28208   0.205E+00    0.107E+00
DAV:  19    -0.173815976284E+03    0.27515E-03   -0.28306E-03 29584   0.578E-01    0.775E-01
DAV:  20    -0.173815703204E+03    0.27308E-03   -0.62044E-04 28208   0.484E-01    0.422E-01
DAV:  21    -0.173815693271E+03    0.99331E-05   -0.33050E-04 28248   0.209E-01    0.156E-01
DAV:  22    -0.173815647121E+03    0.46150E-04   -0.87928E-05 23000   0.157E-01    0.712E-02
DAV:  23    -0.173815622445E+03    0.24676E-04   -0.32399E-05 19336   0.725E-02    0.359E-02
DAV:  24    -0.173815615596E+03    0.68494E-05   -0.81908E-06 11504   0.647E-02    0.188E-02
DAV:  25    -0.173815614460E+03    0.11355E-05   -0.21396E-05 14112   0.514E-02
   1 F= -.17381561E+03 E0= -.17381561E+03  d E =-.370234E-20  mag=     1.0000

V4Cu2O11, as DFT relaxed it:
C2/m; a 14.523, b 3.455, c 8.742, α 90.0, β 123.3, γ 90.0
V 4i 0.866 0.500 0.564
V 4i 0.646 0.500 0.131
Cu 4i 0.107 0.000 0.711
O 4i 0.001 0.500 0.673
O 4i 0.822 0.500 0.333
O 4i 0.170 0.000 0.971
O 2a 0.000 0.000 0.000
O 4i 0.656 0.000 0.211
O 4i 0.169 0.000 0.419
V has 5 O at 1.61–2.17 Å, not counting any longer bonds; Cu has 5 O at 1.93–2.21 Å.

The relaxation of V4Cu2O11 on the coarser k-mesh, printed by the script:
step   energy/eV  volume/Å³  force/(eV/Å)  pressure/GPa  cycles
   1   -184.5652    186.208        0.7165        -3.001       5
   2  -184.63921    182.545        0.1001         0.082      16
   3  -184.64187    182.982        0.0164         0.259      16
   4  -184.64186    183.292         0.008         0.112      18

VASP's OSZICAR for V4Cu2O11, on the final 10×5×5 k-mesh:
       N       E                     dE             d eps       ncg     rms          rms(c)
DAV:   1    -0.184643126643E+03   -0.18464E+03   -0.71283E-05 54352   0.861E-02    0.120E-02
DAV:   2    -0.184643126112E+03    0.53103E-06   -0.66353E-06 35240   0.383E-02    0.704E-03
DAV:   3    -0.184643126050E+03    0.62013E-07   -0.31715E-06 29832   0.261E-02    0.457E-03
DAV:   4    -0.184643126193E+03   -0.14288E-06   -0.15343E-06 28304   0.232E-02    0.364E-03
DAV:   5    -0.184643126321E+03   -0.12786E-06   -0.11127E-06 26040   0.168E-02
   1 F= -.18464313E+03 E0= -.18464048E+03  d E =-.529776E-02  mag=    -0.0002

V3CuO8, as DFT relaxed it:
C2/m; a 8.221, b 5.533, c 6.259, α 90.0, β 93.7, γ 90.0
V 4i 0.350 0.000 0.264
V 2c 0.000 0.000 0.500
Cu 2a 0.000 0.000 0.000
O 4i 0.229 0.000 0.042
O 8j 0.473 0.736 0.278
O 4i 0.229 0.000 0.469
V has 4 or 6 O at 1.65–1.91 Å, not counting any longer bonds; Cu has 6 O at 1.89–2.20 Å.

The relaxation of V3CuO8 on the coarser k-mesh, printed by the script:
step   energy/eV  volume/Å³  force/(eV/Å)  pressure/GPa  cycles
   1  -130.78103    142.268        0.6646        -2.472      36
   2  -130.77094    145.128        0.6923        -3.672      25
   3  -130.84912    142.773        0.2605        -0.162      26
   4  -130.85307      143.1        0.0214         0.067      22
   5  -130.85322    143.149        0.0082         0.046      28
   6  -130.86593    143.149        0.3682         0.317       5
   7  -130.85654    140.293        0.5333         1.219      19
   8  -130.88813     142.08        0.1253         0.288      16
   9  -130.89317    141.848        0.0875        -0.078      16
  10  -130.89405    141.848        0.0962        -0.123      35
  11  -130.88176    144.698        0.1918         -1.24      15
  12  -130.89472    141.903        0.0744         0.031      15
  13  -130.89459    142.154         0.025        -0.004      14
  14  -130.89465    142.066         0.004         0.038      17

VASP's OSZICAR for V3CuO8, on the final 7×7×6 k-mesh:
       N       E                     dE             d eps       ncg     rms          rms(c)
DAV:   1     0.238827467237E+04    0.23883E+04   -0.49525E+04 25662   0.206E+03
DAV:   2     0.297054628864E+03   -0.20912E+04   -0.20128E+04 33792   0.114E+03
DAV:   3    -0.149253025588E+03   -0.44631E+03   -0.41919E+03 43845   0.543E+02
DAV:   4    -0.207938331505E+03   -0.58685E+02   -0.56981E+02 45735   0.228E+02
DAV:   5    -0.212405765634E+03   -0.44674E+01   -0.43711E+01 43899   0.609E+01
DAV:   6    -0.212828287740E+03   -0.42252E+00   -0.41447E+00 44727   0.203E+01    0.462E+01
DAV:   7    -0.134705356996E+03    0.78123E+02   -0.39032E+01 40551   0.113E+02    0.244E+01
DAV:   8    -0.130969501841E+03    0.37359E+01   -0.38239E+01 43620   0.840E+01    0.247E+01
DAV:   9    -0.130893924393E+03    0.75577E-01   -0.49340E+00 40308   0.396E+01    0.189E+01
DAV:  10    -0.130967014365E+03   -0.73090E-01   -0.18413E+00 43971   0.248E+01    0.162E+01
DAV:  11    -0.135574469784E+03   -0.46075E+01   -0.22832E+01 44097   0.614E+01    0.275E+01
DAV:  12    -0.131287275040E+03    0.42872E+01   -0.10125E+01 44412   0.455E+01    0.750E+00
DAV:  13    -0.130954398641E+03    0.33288E+00   -0.27303E+00 43791   0.349E+01    0.311E+00
DAV:  14    -0.130864624512E+03    0.89774E-01   -0.26126E-01 43251   0.976E+00    0.102E+00
DAV:  15    -0.130870838447E+03   -0.62139E-02   -0.21653E-02 44187   0.177E+00    0.956E-01
DAV:  16    -0.130876250035E+03   -0.54116E-02   -0.10964E-02 43872   0.126E+00    0.862E-01
DAV:  17    -0.130879938651E+03   -0.36886E-02   -0.55448E-03 45447   0.731E-01    0.823E-01
DAV:  18    -0.130895666336E+03   -0.15728E-01   -0.38972E-02 42288   0.239E+00    0.969E-01
DAV:  19    -0.130897787129E+03   -0.21208E-02   -0.38075E-02 44610   0.274E+00    0.688E-01
DAV:  20    -0.130896045958E+03    0.17412E-02   -0.17217E-02 43125   0.143E+00    0.628E-01
DAV:  21    -0.130897973647E+03   -0.19277E-02   -0.24167E-02 41883   0.252E+00    0.399E-01
DAV:  22    -0.130898876700E+03   -0.90305E-03   -0.36399E-03 45492   0.665E-01    0.226E-01
DAV:  23    -0.130898931355E+03   -0.54655E-04   -0.25103E-04 46356   0.228E-01    0.179E-01
DAV:  24    -0.130899138542E+03   -0.20719E-03   -0.30282E-04 39876   0.301E-01    0.130E-01
DAV:  25    -0.130899181133E+03   -0.42590E-04   -0.20325E-04 42603   0.272E-01    0.110E-01
DAV:  26    -0.130899213248E+03   -0.32116E-04   -0.14106E-04 44187   0.166E-01    0.725E-02
DAV:  27    -0.130899218562E+03   -0.53135E-05   -0.35418E-05 35988   0.121E-01    0.644E-02
DAV:  28    -0.130899192242E+03    0.26319E-04   -0.10440E-04 40632   0.207E-01    0.141E-02
DAV:  29    -0.130899192563E+03   -0.32052E-06   -0.11681E-05 22362   0.678E-02
   1 F= -.13089919E+03 E0= -.13089212E+03  d E =-.141492E-01  mag=     1.8314

VO2, as DFT relaxed it:
P21/c; a 5.331, b 4.529, c 5.335, α 90.0, β 115.8, γ 90.0
V 4e 0.253 0.007 0.268
O 4e 0.100 0.196 0.902
O 4e 0.397 0.703 0.104
V has 6 O at 1.87–1.96 Å; V–V contacts of 2.72 Å.

The relaxation of VO2 on the coarser k-mesh, printed by the script:
step   energy/eV  volume/Å³  force/(eV/Å)  pressure/GPa  cycles
   1  -141.50006    116.765        0.5261        -1.841      26
   2  -141.63661    116.059        0.2865         0.001      13
   3  -141.64486    115.995        0.1372         0.075      13
   4  -141.65021    115.959        0.0434          0.09      12
   5  -141.65089    115.932        0.0232         0.096      13
   6  -141.65141    115.941         0.016         0.008      12

VASP's OSZICAR for VO2, on the final 7×7×7 k-mesh:
       N       E                     dE             d eps       ncg     rms          rms(c)
DAV:   1     0.283031969325E+04    0.28303E+04   -0.48952E+04 30712   0.228E+03
DAV:   2     0.365898853205E+03   -0.24644E+04   -0.23833E+04 37128   0.127E+03
DAV:   3    -0.126521739266E+03   -0.49242E+03   -0.45698E+03 50872   0.650E+02
DAV:   4    -0.215237140279E+03   -0.88715E+02   -0.82916E+02 50808   0.290E+02
DAV:   5    -0.226742542553E+03   -0.11505E+02   -0.11186E+02 51840   0.103E+02
DAV:   6    -0.228256777807E+03   -0.15142E+01   -0.14654E+01 51128   0.336E+01    0.431E+01
DAV:   7    -0.148733867822E+03    0.79523E+02   -0.42791E+01 47208   0.107E+02    0.244E+01
DAV:   8    -0.147042733401E+03    0.16911E+01   -0.86691E+01 50304   0.125E+02    0.311E+01
DAV:   9    -0.141998050807E+03    0.50447E+01   -0.21747E+01 50366   0.933E+01    0.184E+01
DAV:  10    -0.142510828974E+03   -0.51278E+00   -0.76710E+00 49824   0.404E+01    0.200E+01
DAV:  11    -0.145538746998E+03   -0.30279E+01   -0.10158E+01 49624   0.294E+01    0.152E+01
DAV:  12    -0.142682031189E+03    0.28567E+01   -0.80774E+00 47976   0.570E+01    0.118E+01
DAV:  13    -0.142230926256E+03    0.45110E+00   -0.37874E+00 48832   0.175E+01    0.594E+00
DAV:  14    -0.141920296406E+03    0.31063E+00   -0.58741E-01 49616   0.130E+01    0.405E+00
DAV:  15    -0.141807500455E+03    0.11280E+00   -0.56816E-02 52680   0.466E+00    0.301E+00
DAV:  16    -0.141729211611E+03    0.78289E-01   -0.35521E-02 51000   0.370E+00    0.201E+00
DAV:  17    -0.141680612395E+03    0.48599E-01   -0.36632E-02 49680   0.405E+00    0.104E+00
DAV:  18    -0.141668836086E+03    0.11776E-01   -0.18237E-02 50976   0.245E+00    0.495E-01
DAV:  19    -0.141667355898E+03    0.14802E-02   -0.42882E-03 51749   0.122E+00    0.228E-01
DAV:  20    -0.141667586236E+03   -0.23034E-03   -0.75585E-04 52192   0.405E-01    0.192E-01
DAV:  21    -0.141667348270E+03    0.23797E-03   -0.53704E-04 48253   0.477E-01    0.428E-02
DAV:  22    -0.141667351299E+03   -0.30290E-05   -0.13624E-04 47760   0.165E-01    0.304E-02
DAV:  23    -0.141667346991E+03    0.43088E-05   -0.16947E-05 28416   0.611E-02    0.261E-02
DAV:  24    -0.141667347468E+03   -0.47715E-06   -0.35109E-06 23560   0.373E-02
   1 F= -.14166735E+03 E0= -.14165506E+03  d E =-.245757E-01  mag=     4.0002

Cu2I3, as DFT relaxed it:
Imm2; a 4.085, b 12.441, c 5.898, α 90.0, β 90.0, γ 90.0
Cu 4d 0.000 0.837 0.245
I 2a 0.000 0.000 0.499
I 4d 0.000 0.662 0.480
Cu has 4 I at 2.52–2.57 Å.

The relaxation of Cu2I3 on the coarser k-mesh, printed by the script:
step  energy/eV  volume/Å³  force/(eV/Å)  pressure/GPa  cycles
   1  -95.09626     158.56        0.0382        -1.183      11
   2    -95.114    155.409          0.04        -0.796      13
   3  -95.12865    150.357         0.021         0.027      13
   4  -95.12856    150.773        0.0057        -0.131      12
   5  -95.12889    150.369        0.0054        -0.105      14
   6  -95.12839     148.77        0.0049         0.206      12
   7  -95.12899    149.924        0.0018        -0.014      13
   8  -95.11548    149.924        0.0096         0.001      10
   9  -95.11104    146.945        0.0071         0.501      20
  10  -95.11598    149.883        0.0024         0.028      12

VASP's OSZICAR for Cu2I3, on the final 9×6×6 k-mesh:
       N       E                     dE             d eps       ncg     rms          rms(c)
DAV:   1    -0.952103898462E+02   -0.95210E+02   -0.15548E+00  7260   0.123E+01    0.362E+00
DAV:   2    -0.951890470620E+02    0.21343E-01   -0.11278E+00  7998   0.232E+01    0.293E+00
DAV:   3    -0.951232310313E+02    0.65816E-01   -0.26002E-01  7925   0.103E+01    0.868E-01
DAV:   4    -0.951255889593E+02   -0.23579E-02   -0.17943E-02  7859   0.784E-01    0.304E-01
DAV:   5    -0.951258201013E+02   -0.23114E-03   -0.63836E-03  7838   0.143E+00    0.228E-01
DAV:   6    -0.951254391155E+02    0.38099E-03   -0.19058E-03  7988   0.907E-01    0.327E-02
DAV:   7    -0.951254636425E+02   -0.24527E-04   -0.15944E-04  7588   0.687E-02    0.405E-02
DAV:   8    -0.951254622593E+02    0.13832E-05   -0.35502E-06  7396   0.190E-02
   1 F= -.95125462E+02 E0= -.95115999E+02  d E =-.189269E-01

Cu3I4, as DFT relaxed it:
P-43m; a 5.883, b 5.883, c 5.883, α 90.0, β 90.0, γ 90.0
Cu 3d 0.000 0.000 0.500
I 4e 0.744 0.256 0.744
Cu has 4 I at 2.57 Å.

The relaxation of Cu3I4 on the coarser k-mesh, printed by the script:
step   energy/eV  volume/Å³  force/(eV/Å)  pressure/GPa  cycles
   1  -130.53468    208.903        0.0394        -0.862      10
   2  -130.54547    204.753        0.0437         -0.21      15
   3  -130.54703    204.228        0.0065        -0.084      14
   4  -130.54673    203.649        0.0056         0.076      14

VASP's OSZICAR for Cu3I4, on the final 6×6×6 k-mesh:
       N       E                     dE             d eps       ncg     rms          rms(c)
DAV:   1    -0.130794629691E+03   -0.13079E+03   -0.32441E+00  2416   0.187E+01    0.563E+00
DAV:   2    -0.130658563109E+03    0.13607E+00   -0.31638E+00  2320   0.349E+01    0.429E+00
DAV:   3    -0.130548057009E+03    0.11051E+00   -0.54512E-01  2472   0.128E+01    0.106E+00
DAV:   4    -0.130551712829E+03   -0.36558E-02   -0.38385E-02  2944   0.219E+00    0.366E-01
DAV:   5    -0.130550611229E+03    0.11016E-02   -0.65091E-03  2424   0.138E+00    0.108E-01
DAV:   6    -0.130550684456E+03   -0.73226E-04   -0.53184E-04  2380   0.156E-01    0.696E-02
DAV:   7    -0.130550683466E+03    0.98902E-06   -0.12631E-05  2244   0.309E-02
   1 F= -.13055068E+03 E0= -.13053864E+03  d E =-.240913E-01

Cu5I7, as DFT relaxed it:
C2; a 13.110, b 5.899, c 9.238, α 90.0, β 98.2, γ 90.0
Cu 2a 0.000 0.426 0.000
Cu 4c 0.715 0.424 0.143
Cu 4c 0.641 0.932 0.431
I 4c 0.859 0.684 0.079
I 4c 0.568 0.670 0.216
I 4c 0.790 0.167 0.356
I 2b 0.000 0.686 0.500
Cu has 4 I at 2.53–2.58 Å.

The relaxation of Cu5I7 on the coarser k-mesh, printed by the script:
step   energy/eV  volume/Å³  force/(eV/Å)  pressure/GPa  cycles
   1  -225.62351    369.029        0.0271        -1.074      13
   2  -225.66111    361.696        0.0305        -0.644      15
   3   -225.6802    353.224        0.0095         0.106      14
   4  -225.67954    354.539        0.0049        -0.181      15
   5  -225.68003    353.598         0.003        -0.012      17

VASP's OSZICAR for Cu5I7, on the final 6×5×4 k-mesh:
       N       E                     dE             d eps       ncg     rms          rms(c)
DAV:   1    -0.226182402761E+03   -0.22618E+03   -0.63450E+00 12989   0.249E+01    0.814E+00
DAV:   2    -0.226043950821E+03    0.13845E+00   -0.64514E+00 11806   0.479E+01    0.767E+00
DAV:   3    -0.225848100726E+03    0.19585E+00   -0.38816E+00 11020   0.321E+01    0.468E+00
DAV:   4    -0.225686506263E+03    0.16159E+00   -0.73186E-01 12416   0.151E+01    0.175E+00
DAV:   5    -0.225715540232E+03   -0.29034E-01   -0.25749E-01 16084   0.737E+00    0.174E+00
DAV:   6    -0.225700677302E+03    0.14863E-01   -0.90803E-02 10646   0.697E+00    0.790E-01
DAV:   7    -0.225697109182E+03    0.35681E-02   -0.29859E-02 11076   0.355E+00    0.397E-01
DAV:   8    -0.225697369121E+03   -0.25994E-03   -0.84655E-03 12308   0.107E+00    0.202E-01
DAV:   9    -0.225697358902E+03    0.10219E-04   -0.16642E-03 10708   0.824E-01    0.744E-02
DAV:  10    -0.225697375867E+03   -0.16965E-04   -0.35253E-04 12597   0.284E-01    0.268E-02
DAV:  11    -0.225697380441E+03   -0.45737E-05   -0.91847E-05 11391   0.102E-01    0.182E-02
DAV:  12    -0.225697381293E+03   -0.85225E-06   -0.81113E-06  6148   0.241E-02
   1 F= -.22569738E+03 E0= -.22567781E+03  d E =-.391369E-01

Further known sources of error: the electrons' incomplete convergence.
